# Phonons of Li2Pb2O5 in DFT: Li2Pb3XeO9

Calculated with VASP (r²SCAN+rVV10) and phonopy.

## The displacements

| Run | Atom | Displacement (Å) | Energy above the undisplaced cell (meV) | Restoring force over displacement (eV/Å²) | Electronic steps |
| --- | --- | --- | --- | --- | --- |
| 1 | Li 1 | −0.0170 −0.0106 0.0000 | 0.63 | 2.771 | 11 |
| 2 | Li 1 | 0.0006 0.0145 0.0138 | 0.73 | 3.595 | 11 |
| 3 | Li 1 | −0.0039 0.0146 −0.0131 | 0.82 | 2.995 | 11 |
| 4 | Li 6 | −0.0170 −0.0106 0.0000 | 1.53 | 7.532 | 11 |
| 5 | Li 6 | 0.0006 0.0145 0.0138 | 1.63 | 6.902 | 11 |
| 6 | Li 6 | −0.0039 0.0146 −0.0131 | 1.43 | 7.160 | 11 |
| 7 | O 21 | −0.0170 −0.0106 0.0000 | 2.69 | 13.736 | 11 |
| 8 | O 21 | 0.0006 0.0145 0.0138 | 2.67 | 11.504 | 11 |
| 9 | O 21 | −0.0039 0.0146 −0.0131 | 1.46 | 5.768 | 11 |
| 10 | O 26 | −0.0170 −0.0106 0.0000 | 1.48 | 7.052 | 11 |
| 11 | O 26 | 0.0006 0.0145 0.0138 | 1.74 | 7.928 | 11 |
| 12 | O 26 | −0.0039 0.0146 −0.0131 | 2.47 | 11.537 | 11 |
| 13 | O 31 | −0.0170 −0.0106 0.0000 | 2.15 | 10.281 | 11 |
| 14 | O 31 | 0.0006 0.0145 0.0138 | 3.66 | 17.467 | 11 |
| 15 | O 31 | −0.0039 0.0146 −0.0131 | 1.56 | 6.550 | 11 |
| 16 | O 36 | −0.0170 −0.0106 0.0000 | 2.03 | 10.002 | 11 |
| 17 | O 36 | 0.0006 0.0145 0.0138 | 2.46 | 11.821 | 11 |
| 18 | O 36 | −0.0039 0.0146 −0.0131 | 2.44 | 10.687 | 11 |
| 19 | O 51 | −0.0170 −0.0106 0.0000 | 2.34 | 10.819 | 11 |
| 20 | O 51 | 0.0006 0.0145 0.0138 | 1.35 | 5.580 | 11 |
| 21 | O 51 | −0.0039 0.0146 −0.0131 | 2.49 | 11.760 | 11 |
| 22 | Pb 71 | −0.0170 −0.0106 0.0000 | 4.82 | 23.328 | 11 |
| 23 | Pb 71 | 0.0006 0.0145 0.0138 | 4.39 | 21.496 | 11 |
| 24 | Pb 71 | −0.0039 0.0146 −0.0131 | 3.30 | 15.498 | 11 |
| 25 | Pb 76 | −0.0170 −0.0106 0.0000 | 3.92 | 18.787 | 11 |
| 26 | Pb 76 | 0.0006 0.0145 0.0138 | 4.79 | 22.969 | 11 |
| 27 | Pb 76 | −0.0039 0.0146 −0.0131 | 3.27 | 15.718 | 11 |
| 28 | Li 1 | 0.0170 0.0106 −0.0000 | 0.69 | 3.433 | 11 |
| 29 | Li 1 | −0.0006 −0.0145 −0.0138 | 0.97 | 3.489 | 11 |
| 30 | Li 1 | 0.0039 −0.0146 0.0131 | 0.79 | 2.950 | 11 |
| 31 | Li 6 | 0.0170 0.0106 −0.0000 | 1.76 | 8.175 | 11 |
| 32 | Li 6 | −0.0006 −0.0145 −0.0138 | 1.16 | 5.769 | 11 |
| 33 | Li 6 | 0.0039 −0.0146 0.0131 | 1.54 | 6.966 | 11 |
| 34 | O 21 | 0.0170 0.0106 −0.0000 | 2.98 | 12.997 | 11 |
| 35 | O 21 | −0.0006 −0.0145 −0.0138 | 2.36 | 12.018 | 11 |
| 36 | O 21 | 0.0039 −0.0146 0.0131 | 1.15 | 5.637 | 11 |
| 37 | O 26 | 0.0170 0.0106 −0.0000 | 1.64 | 7.008 | 11 |
| 38 | O 26 | −0.0006 −0.0145 −0.0138 | 1.79 | 8.287 | 11 |
| 39 | O 26 | 0.0039 −0.0146 0.0131 | 2.51 | 11.700 | 11 |
| 40 | O 31 | 0.0170 0.0106 −0.0000 | 2.39 | 10.845 | 11 |
| 41 | O 31 | −0.0006 −0.0145 −0.0138 | 3.67 | 17.643 | 11 |
| 42 | O 31 | 0.0039 −0.0146 0.0131 | 1.38 | 6.613 | 11 |
| 43 | O 36 | 0.0170 0.0106 −0.0000 | 2.29 | 10.114 | 11 |
| 44 | O 36 | −0.0006 −0.0145 −0.0138 | 2.44 | 11.116 | 11 |
| 45 | O 36 | 0.0039 −0.0146 0.0131 | 2.14 | 10.783 | 11 |
| 46 | O 51 | 0.0170 0.0106 −0.0000 | 2.40 | 11.256 | 11 |
| 47 | O 51 | −0.0006 −0.0145 −0.0138 | 1.22 | 5.622 | 11 |
| 48 | O 51 | 0.0039 −0.0146 0.0131 | 2.52 | 11.620 | 11 |
| 49 | Pb 71 | 0.0170 0.0106 −0.0000 | 4.77 | 23.031 | 11 |
| 50 | Pb 71 | −0.0006 −0.0145 −0.0138 | 4.49 | 21.300 | 11 |
| 51 | Pb 71 | 0.0039 −0.0146 0.0131 | 3.21 | 15.457 | 11 |
| 52 | Pb 76 | 0.0170 0.0106 −0.0000 | 3.86 | 18.561 | 11 |
| 53 | Pb 76 | −0.0006 −0.0145 −0.0138 | 4.74 | 23.119 | 11 |
| 54 | Pb 76 | 0.0039 −0.0146 0.0131 | 3.29 | 15.524 | 11 |

## The run that the report quotes

```
DAV:   5    -0.161014211982E+04   -0.21309E-03   -0.39628E-03 11632   0.372E-01    0.109E-01
DAV:   6    -0.161014222778E+04   -0.10795E-03   -0.40513E-04 11384   0.139E-01    0.414E-02
DAV:   7    -0.161014227640E+04   -0.48629E-04   -0.10257E-04 11216   0.537E-02    0.101E-02
DAV:   8    -0.161014229173E+04   -0.15324E-04   -0.58618E-06  5384   0.176E-02    0.438E-03
DAV:   9    -0.161014230110E+04   -0.93762E-05   -0.37080E-06  4896   0.121E-02    0.154E-03
DAV:  10    -0.161014230634E+04   -0.52327E-05   -0.19128E-06  4672   0.987E-03    0.836E-04
DAV:  11    -0.161014230756E+04   -0.12198E-05   -0.12087E-06  4576   0.731E-03
   1 F= -.16101423E+04 E0= -.16101423E+04  d E =-.706438E-33
```

```
  FREE ENERGIE OF THE ION-ELECTRON SYSTEM (eV)
  ---------------------------------------------------
  free  energy   TOTEN  =     -1610.14230756 eV

  energy  without entropy=    -1610.14230756  energy(sigma->0) =    -1610.14230756
 POSITION                                       TOTAL-FORCE (eV/Angst)
 -----------------------------------------------------------------------------------
     -9.46496      2.61993     -1.25333        -0.000517      0.000293      0.010680
     -3.96862      2.62889     -1.25877        -0.008293      0.006722     -0.000367
     -7.00401     -2.69973     -1.26082        -0.000344      0.019954      0.010564
     -3.39418     13.27718     -1.24924         0.003585      0.001458     -0.008528
     -6.42957      7.94856     -1.25129        -0.010504      0.017739      0.006070
     -1.90954      9.09747     -3.49081         0.018289      0.006544     -0.012667
     -4.94493      3.76885     -3.49286        -0.005437     -0.014660     -0.009508
     -7.68462      6.20341      3.87490         0.002779     -0.007165     -0.015507
     -2.18828      6.21237      3.86946         0.023222     -0.011192     -0.013783
     -5.22367      0.88374      3.86741        -0.013772     -0.016331     -0.006816
     -8.22996      4.41801     -3.84905        -0.013014      0.011213      0.013223
     -2.73362      4.42697     -3.85449        -0.003553      0.006924      0.015869
     -5.47331      6.86153      3.51326         0.003402      0.015990      0.010500
     -8.50870      1.53291      3.51121        -0.011050     -0.017525      0.011190
     -5.19457      9.74664     -3.84700        -0.014067     -0.013610      0.019878
     -7.02406     -2.64681      1.26964        -0.008238      0.011046      0.011401
     -3.41423     13.33011      1.28123         0.000360     -0.017421     -0.009482
     -6.44962      8.00149      1.27918         0.005083     -0.007211     -0.000588
     -0.95328      8.01044      1.27374         0.003509     -0.002578     -0.009671
     -3.98867      2.68182      1.27169        -0.009963     -0.021173     -0.017154
     -7.98974     -4.01132      0.20162        -0.007320     -0.004760      0.004830
     -4.37991     11.96560      0.21320         0.000792     -0.006642     -0.005811
     -7.41530      6.63697      0.21116         0.004327     -0.002645      0.002218
     -1.91896      6.64593      0.20572        -0.008807     -0.000073      0.002062
     -4.95435      1.31731      0.20367         0.009022     -0.000201      0.001224
     -4.42406     11.07242     -2.70722        -0.025567     -0.012017      0.002580
     -7.45945      5.74379     -2.70926         0.005406      0.000557      0.006126
     -1.96311      5.75275     -2.71470        -0.005622      0.002669      0.001690
     -4.99850      0.42413     -2.71675        -0.000419      0.001432      0.002850
     -7.73819      2.85869      4.65100        -0.001239      0.004925      0.004696
     -7.41081      4.87148     -5.44547        -0.000779     -0.003162     -0.010130
     -1.61878     12.64362      1.91889        -0.004743      0.004428     -0.003759
     -4.65417      7.31500      1.91684        -0.003078     -0.005005     -0.006492
     -7.68956      1.98637      1.91479         0.001531      0.013823     -0.003793
     -2.19322      1.99533      1.90936        -0.098383     -0.100961     -0.049700
    -10.02555      5.45883     -4.09092        -0.048098      0.006410     -0.006965
     -4.52921      5.46779     -4.09636         0.000370     -0.000111      0.000551
     -7.26888      7.90236      3.27139         0.001403     -0.002343      0.000328
     -1.77257      7.91130      3.26596        -0.003896      0.002514      0.002333
     -4.80796      2.58268      3.26391         0.018674     -0.000662      0.002515
     -8.49928      3.98445     -0.18531        -0.001516      0.002576     -0.000719
     -3.00294      3.99341     -0.19075        -0.008297     -0.004341      0.010142
     -6.03833     -1.33522     -0.19280         0.007783      0.002536     -0.006252
     -2.42850     14.64170     -0.18122        -0.003459      0.004461      0.002949
     -5.46389      9.31307     -0.18326         0.000481      0.005632     -0.004298
     -5.41974     10.20625      2.73716         0.003890     -0.003057     -0.005290
     -8.45513      4.87763      2.73511         0.003367      0.000105     -0.003392
     -2.95879      4.88659      2.72967        -0.047723      0.012741      0.001735
     -5.99418     -0.44204      2.72762         0.022788     -0.000412     -0.006646
     -2.68005      7.77169     -4.63060        -0.006848      0.008620     -0.008688
     -8.55723     -0.98951      1.02519        -0.055610     -0.027389      0.043821
     -5.24310      7.22423     -6.33302         0.012135      0.006223     -0.002714
     -7.98279      9.65879      1.03473         0.002444     -0.002076     -0.003000
     -2.48645      9.66774      1.02929        -0.000713     -0.003704     -0.001048
     -5.52184      4.33912      1.02724         0.008532     -0.002200      0.000812
     -8.64567      2.71907     -3.24555        -0.002243     -0.002161     -0.003668
     -3.14936      2.72802     -3.25099        -0.000783      0.001817     -0.000139
     -5.88903      5.16259      4.11676         0.004336     -0.000734     -0.003035
     -0.39269      5.17155      4.11133        -0.034905     -0.061005     -0.038078
     -5.61028      8.04770     -3.24350         0.005560      0.009083     -0.002329
     -2.72868      8.64401     -1.89439        -0.000005      0.002545      0.005068
     -5.76407      3.31538     -1.89643         0.006059     -0.000102      0.006565
     -8.79946     -2.01324     -1.89848         0.001929     -0.007806     -0.000383
     -3.00743      5.75890      5.46588         0.002874     -0.008316      0.002213
     -8.22502      8.63505     -1.88895         0.010739      0.007310      0.012876
     -7.93179      0.96263     -1.00888         0.002486      0.009891     -0.006274
     -2.43545      0.97159     -1.01432        -0.000885      0.003339      0.015077
     -5.17514      3.40615      6.35343         0.002101      0.004768     -0.001651
     -1.86101     11.61988     -1.00479        -0.009404     -0.006650      0.017787
     -4.89640      6.29126     -1.00683        -0.001067      0.003425      0.002234
     -1.16400      3.65316      2.73115         0.401616      0.235443      0.055140
     -6.36464      6.53992     -4.62368        -0.018202      0.000018      0.007021
     -9.40003      1.21130     -4.62573         0.004969     -0.002402      0.003339
     -3.60799      8.98344      2.73863         0.001959      0.001661      0.002839
     -6.64338      3.65481      2.73658        -0.015745     -0.003826     -0.002348
     -3.61554     10.21619     -0.80440         0.023658     -0.004401      0.016712
     -6.65093      4.88757     -0.80645        -0.001612      0.000864     -0.008397
     -1.15459      4.89653     -0.81189         0.031600     -0.003330      0.024841
     -4.18998     -0.43210     -0.81393        -0.008421     -0.000537     -0.001805
     -9.11188     10.20724     -0.79896         0.002365     -0.012239     -0.010672
     -6.22826     11.06248      0.83434        -0.006974      0.002396      0.009314
     -9.26365      5.73385      0.83229        -0.004452     -0.000036     -0.002796
     -3.76731      5.74281      0.82686        -0.008359      0.014330     -0.016235
     -6.80270      0.41419      0.82481        -0.033856     -0.022122      0.017188
     -1.30636      0.42314      0.81937         0.018370     -0.042660     -0.026508
     -6.81025      1.64694     -2.71823        -0.003154     -0.000782      0.003945
     -1.01821      9.41908      4.64614         0.007440      0.003163     -0.008063
     -4.05360      4.09046      4.64409        -0.035836      0.016780      0.023171
     -9.27120      6.96661     -2.71074        -0.074443      0.000223     -0.065003
     -3.77486      6.97556     -2.71618        -0.000014     -0.004855      0.001985
 -----------------------------------------------------------------------------------
    total drift:                                0.000471      0.000437      0.000077
```

## Frequencies at the wave vectors that the supercell holds, in THz

(−0.200, 0.400, 0.400): 1.72 1.87 2.03 2.33 2.74 2.86 3.05 3.30 3.47 4.16 4.52 4.67 4.90 5.52 6.40 6.81 7.10 7.42 7.52 7.68 8.10 8.46 8.92 9.14 9.50 9.86 9.97 10.19 10.44 10.70 11.14 11.39 11.73 12.00 12.29 12.80 12.87 13.32 13.48 13.84 14.03 14.47 14.77 14.93 15.44 15.76 16.18 16.31 17.04 17.19 17.46 18.97 20.51 20.82

(0.400, 0.200, 0.200): 1.95 2.09 2.15 2.35 2.51 2.82 3.03 3.28 3.52 4.23 4.48 4.78 5.01 5.68 6.27 6.89 6.98 7.33 7.47 8.08 8.16 8.29 8.75 8.98 9.57 9.97 10.20 10.32 10.52 11.05 11.18 11.36 11.61 12.11 12.26 12.50 12.94 13.25 13.42 13.73 13.85 14.23 14.57 15.02 15.54 15.79 16.24 16.51 16.76 17.44 17.58 18.57 20.15 21.16

Further known sources of error: the PAW files or their frozen cores; the phonons' missing dipole–dipole term.
